# A search for the first reaction for F1-1: Cs3K4Hg9Au2Cl27

Its self-consistent runs, the preliminary ones and those for corrections included. Energies and band edges depend on the cutoff and k-points, and different programs and functionals share no zero
| Program | Functional | Cutoff (eV) | Cell | Å³/atom | k-points | Energy (eV) | Pressure (GPa) | Largest force (eV/Å) |
| --- | --- | --- | --- | --- | --- | --- | --- | --- |
| VASP | r2scan+rvv10 (spin) | 500 | Cs2Au2Cl6 | 30.196 | 5 | −198.73638 |  | 0.2678 |
| VASP | r2scan+rvv10 | 600 | Cs2Au2Cl6 | 29.588 | 5 | −198.77891 | 0.004 | 0.0011 |
| VASP | r2scan+rvv10 | 600 | Cs2Au2Cl6 | 29.588 | 13 | −198.85734 | −0.043 | 0.1184 |
| VASP | r2scan+rvv10 | 600 | Cs2Au2Cl6 | 29.588 | 12 | −198.86231 | −0.046 | 0.1346 |
| VASP | r2scan+rvv10 (spin) | 500 | Cs9Hg9Cl27 | 33.381 | 3 | −895.74312 |  | 0.1173 |
| VASP | r2scan+rvv10 | 600 | Cs9Hg9Cl27 | 30.975 | 2 | −896.28238 | 0.043 | 0.0135 |
| VASP | r2scan+rvv10 | 600 | Cs9Hg9Cl27 | 30.975 | 6 | −896.29569 | 0.070 | 0.0196 |
| VASP | r2scan+rvv10 (spin) | 500 | Cs1Hg5Cl11 | 29.889 | 6 | −350.19690 |  | 0.0297 |
| VASP | r2scan+rvv10 | 600 | Cs1Hg5Cl11 | 27.801 | 6 | −350.36322 | 0.005 | 0.0137 |
| VASP | r2scan+rvv10 | 600 | Cs1Hg5Cl11 | 27.801 | 16 | −350.36467 | 0.059 | 0.0124 |
| VASP | r2scan+rvv10 (spin) | 500 | K4Hg4Cl12 | 27.496 | 6 | −324.95660 |  | 0.0364 |
| VASP | r2scan+rvv10 | 600 | K4Hg4Cl12 | 26.038 | 4 | −325.11151 | 0.029 | 0.0058 |
| VASP | r2scan+rvv10 | 600 | K4Hg4Cl12 | 26.038 | 16 | −325.11242 | 0.098 | 0.0093 |
| VASP | r2scan+rvv10 (spin) | 500 | Cs2Au2Cl8 | 32.541 | 6 | −211.48901 |  | 0.0967 |
| VASP | r2scan+rvv10 | 600 | Cs2Au2Cl8 | 30.700 | 6 | −211.56892 | −0.021 | 0.0129 |
| VASP | r2scan+rvv10 | 600 | Cs2Au2Cl8 | 30.700 | 21 | −211.56896 | 0.041 | 0.0132 |
| VASP | r2scan+rvv10 (spin) | 500 | Hg2Au4O8 | 13.306 | 6 | −345.71772 |  | 0.0881 |
| VASP | r2scan+rvv10 | 600 | Hg2Au4O8 | 13.019 | 5 | −345.77420 | 0.012 | 0.0092 |
| VASP | r2scan+rvv10 | 600 | Hg2Au4O8 | 13.019 | 21 | −345.78368 | 0.011 | 0.0067 |
| VASP | r2scan+rvv10 (spin) | 500 | K1Cs1Cl2O8 | 16.989 | 5 | −101.27059 |  | 0.0285 |
| VASP | r2scan+rvv10 | 600 | K1Cs1Cl2O8 | 16.319 | 5 | −101.37620 | −0.002 | 0.0059 |
| VASP | r2scan+rvv10 | 600 | K1Cs1Cl2O8 | 16.319 | 16 | −101.37599 | −0.079 | 0.0057 |
| VASP | r2scan+rvv10 (spin) | 500 | K4Au4Cl16 | 28.920 | 5 | −349.40591 |  | 0.5692 |
| VASP | r2scan+rvv10 | 600 | K4Au4Cl16 | 26.948 | 4 | −349.77757 | −0.012 | 0.0129 |
| VASP | r2scan+rvv10 | 600 | K4Au4Cl16 | 26.948 | 14 | −349.77784 | 0.018 | 0.0127 |
| VASP | r2scan+rvv10 (spin) | 500 | Cs2Hg4Cl10 | 31.487 | 6 | −324.31768 |  | 0.0705 |
| VASP | r2scan+rvv10 | 600 | Cs2Hg4Cl10 | 29.067 | 4 | −324.54464 | 0.032 | 0.0276 |
| VASP | r2scan+rvv10 | 600 | Cs2Hg4Cl10 | 29.037 | 5 | −324.55696 | 0.005 | 0.0087 |
| VASP | r2scan+rvv10 | 600 | Cs2Hg4Cl10 | 29.037 | 18 | −324.56315 | 0.065 | 0.0083 |
| VASP | r2scan+rvv10 (spin) | 500 | Cs4Cl4O16 | 19.407 | 6 | −238.79827 |  | 0.0616 |
| VASP | r2scan+rvv10 | 600 | Cs4Cl4O16 | 18.415 | 5 | −239.05459 | 0.030 | 0.0211 |
| VASP | r2scan+rvv10 | 600 | Cs4Cl4O16 | 18.415 | 16 | −239.05426 | −0.032 | 0.0215 |
